# Tests for magnetic moments: ZrTa2In3F23

The nominal charges in ZrTa2In3F23 are Zr +4, Ta +5, In +3 and F -1.

Our DFT code, spin-polarised r²SCAN, polymorph F1 (state F1-1), seeded moments: parallel (some lines and columns)
Crystal: 58 atoms, lattice volume = 818.018 Å³
Starting moments: Σ|m| = 58 μB on 58 of 58 sites
SCF iter   1: F=-119120.464951 eV  dr2=4.85e1  M=0.000 μB ∫|m|=8.841 μB
SCF iter   2: F=-119137.935758 eV  dr2=1.61e1  M=0.000 μB ∫|m|=6.357 μB
SCF iter  10: F=-119143.569817 eV  dr2=1.41e-4  M=0.000 μB ∫|m|=0.031 μB
SCF iter  18: F=-119143.569922 eV  dr2=1.66e-10  M=0.000 μB ∫|m|=0.000 μB
SCF converged after 18 iterations
Magnetization: 0.0000 μB (238.0000 up, 238.0000 down)
Absolute magnetization: 0.0000 μB (∫|ρ↑−ρ↓|, with the PAW one-centre terms)
E sigma→0 (E₀):  -119143.569922 eV

Our DFT code, spin-polarised r²SCAN, polymorph F1 (state F1-1), seeded moments: opposed 1 (some lines and columns)
Crystal: 58 atoms, lattice volume = 818.018 Å³
Starting moments: Σ|m| = 58 μB on 58 of 58 sites
SCF iter   1: F=-119116.479949 eV  dr2=5.09e1  M=0.000 μB ∫|m|=10.595 μB
SCF iter   2: F=-119137.079632 eV  dr2=1.60e1  M=0.000 μB ∫|m|=7.759 μB
SCF iter  10: F=-119143.569705 eV  dr2=2.64e-4  M=0.000 μB ∫|m|=0.046 μB
SCF iter  18: F=-119143.569922 eV  dr2=2.79e-10  M=0.000 μB ∫|m|=0.000 μB
SCF converged after 18 iterations
Magnetization: 0.0000 μB (238.0000 up, 238.0000 down)
Absolute magnetization: 0.0000 μB (∫|ρ↑−ρ↓|, with the PAW one-centre terms)
E sigma→0 (E₀):  -119143.569922 eV

Our DFT code, spin-polarised r²SCAN, polymorph F1 (state F1-1), seeded moments: opposed 2 (some lines and columns)
Crystal: 58 atoms, lattice volume = 818.018 Å³
Starting moments: Σ|m| = 58 μB on 58 of 58 sites
SCF iter   1: F=-119117.092314 eV  dr2=5.05e1  M=0.000 μB ∫|m|=10.203 μB
SCF iter   2: F=-119137.205037 eV  dr2=1.60e1  M=0.000 μB ∫|m|=7.460 μB
SCF iter  10: F=-119143.569708 eV  dr2=2.74e-4  M=0.000 μB ∫|m|=0.042 μB
SCF iter  18: F=-119143.569922 eV  dr2=3.44e-10  M=0.000 μB ∫|m|=0.000 μB
SCF converged after 18 iterations
Magnetization: 0.0000 μB (238.0000 up, 238.0000 down)
Absolute magnetization: 0.0000 μB (∫|ρ↑−ρ↓|, with the PAW one-centre terms)
E sigma→0 (E₀):  -119143.569922 eV

Our DFT code, spin-polarised r²SCAN, polymorph S12, seeded moments: parallel (some lines and columns)
Crystal: 58 atoms, lattice volume = 823.900 Å³
Starting moments: Σ|m| = 58 μB on 58 of 58 sites
SCF iter   1: F=-119120.143467 eV  dr2=4.87e1  M=0.000 μB ∫|m|=8.845 μB
SCF iter   2: F=-119137.783703 eV  dr2=1.62e1  M=0.000 μB ∫|m|=6.360 μB
SCF iter  10: F=-119143.413732 eV  dr2=1.42e-4  M=0.000 μB ∫|m|=0.034 μB
SCF iter  18: F=-119143.413842 eV  dr2=2.34e-10  M=0.000 μB ∫|m|=0.000 μB
SCF converged after 18 iterations
Magnetization: 0.0000 μB (238.0000 up, 238.0000 down)
Absolute magnetization: 0.0000 μB (∫|ρ↑−ρ↓|, with the PAW one-centre terms)
E sigma→0 (E₀):  -119143.413842 eV

Our DFT code, spin-polarised r²SCAN, polymorph S12, seeded moments: opposed 1 (some lines and columns)
Crystal: 58 atoms, lattice volume = 823.900 Å³
Starting moments: Σ|m| = 58 μB on 58 of 58 sites
SCF iter   1: F=-119116.240617 eV  dr2=5.10e1  M=0.000 μB ∫|m|=10.813 μB
SCF iter   2: F=-119136.934118 eV  dr2=1.61e1  M=0.000 μB ∫|m|=7.893 μB
SCF iter  10: F=-119143.413603 eV  dr2=2.88e-4  M=0.000 μB ∫|m|=0.049 μB
SCF iter  18: F=-119143.413842 eV  dr2=4.48e-10  M=0.000 μB ∫|m|=0.000 μB
SCF converged after 18 iterations
Magnetization: 0.0000 μB (238.0000 up, 238.0000 down)
Absolute magnetization: 0.0000 μB (∫|ρ↑−ρ↓|, with the PAW one-centre terms)
E sigma→0 (E₀):  -119143.413842 eV

Our DFT code, spin-polarised r²SCAN, polymorph S12, seeded moments: opposed 2 (some lines and columns)
Crystal: 58 atoms, lattice volume = 823.900 Å³
Starting moments: Σ|m| = 58 μB on 58 of 58 sites
SCF iter   1: F=-119116.208067 eV  dr2=5.12e1  M=0.000 μB ∫|m|=10.262 μB
SCF iter   2: F=-119137.016717 eV  dr2=1.61e1  M=0.000 μB ∫|m|=7.462 μB
SCF iter  10: F=-119143.413618 eV  dr2=2.74e-4  M=0.000 μB ∫|m|=0.046 μB
SCF iter  18: F=-119143.413842 eV  dr2=4.14e-10  M=0.000 μB ∫|m|=0.000 μB
SCF converged after 18 iterations
Magnetization: 0.0000 μB (238.0000 up, 238.0000 down)
Absolute magnetization: 0.0000 μB (∫|ρ↑−ρ↓|, with the PAW one-centre terms)
E sigma→0 (E₀):  -119143.413842 eV

Our DFT code, spin-polarised r²SCAN, polymorph S218, seeded moments: parallel (some lines and columns)
Crystal: 58 atoms, lattice volume = 711.369 Å³
Starting moments: Σ|m| = 58 μB on 58 of 58 sites
SCF iter   1: F=-119125.629169 eV  dr2=4.04e1  M=0.000 μB ∫|m|=8.487 μB
SCF iter   2: F=-119137.431752 eV  dr2=1.60e1  M=0.000 μB ∫|m|=6.120 μB
SCF iter  10: F=-119143.027103 eV  dr2=2.98e-5  M=0.000 μB ∫|m|=0.181 μB
SCF iter  18: F=-119143.027814 eV  dr2=1.29e-10  M=0.000 μB ∫|m|=0.000 μB
SCF converged after 18 iterations
Magnetization: 0.0000 μB (238.0000 up, 238.0000 down)
Absolute magnetization: 0.0000 μB (∫|ρ↑−ρ↓|, with the PAW one-centre terms)
E sigma→0 (E₀):  -119143.027814 eV

Our DFT code, spin-polarised r²SCAN, polymorph S218, seeded moments: opposed 1 (some lines and columns)
Crystal: 58 atoms, lattice volume = 711.369 Å³
Starting moments: Σ|m| = 58 μB on 58 of 58 sites
SCF iter   1: F=-119122.649983 eV  dr2=4.18e1  M=0.000 μB ∫|m|=9.749 μB
SCF iter   2: F=-119136.609464 eV  dr2=1.59e1  M=0.000 μB ∫|m|=7.276 μB
SCF iter   9: F=-119143.024342 eV  dr2=1.39e-4  M=0.000 μB ∫|m|=0.362 μB
SCF iter  17: F=-119143.027814 eV  dr2=5.71e-10  M=0.000 μB ∫|m|=0.000 μB
SCF converged after 17 iterations
Magnetization: 0.0000 μB (238.0000 up, 238.0000 down)
Absolute magnetization: 0.0000 μB (∫|ρ↑−ρ↓|, with the PAW one-centre terms)
E sigma→0 (E₀):  -119143.027814 eV

Our DFT code, spin-polarised r²SCAN, polymorph S218, seeded moments: opposed 2 (some lines and columns)
Crystal: 58 atoms, lattice volume = 711.369 Å³
Starting moments: Σ|m| = 58 μB on 58 of 58 sites
SCF iter   1: F=-119123.189771 eV  dr2=4.15e1  M=0.000 μB ∫|m|=9.177 μB
SCF iter   2: F=-119136.756937 eV  dr2=1.59e1  M=0.000 μB ∫|m|=6.856 μB
SCF iter   9: F=-119143.024380 eV  dr2=1.32e-4  M=0.000 μB ∫|m|=0.363 μB
SCF iter  17: F=-119143.027814 eV  dr2=5.45e-10  M=0.000 μB ∫|m|=0.000 μB
SCF converged after 17 iterations
Magnetization: 0.0000 μB (238.0000 up, 238.0000 down)
Absolute magnetization: 0.0000 μB (∫|ρ↑−ρ↓|, with the PAW one-centre terms)
E sigma→0 (E₀):  -119143.027814 eV

Our DFT code, spin-polarised r²SCAN, polymorph F3 (state F3-1), seeded moments: parallel (some lines and columns)
Crystal: 58 atoms, lattice volume = 835.915 Å³
Starting moments: Σ|m| = 58 μB on 58 of 58 sites
SCF iter   1: F=-119120.859722 eV  dr2=4.78e1  M=0.000 μB ∫|m|=8.820 μB
SCF iter   2: F=-119137.981836 eV  dr2=1.60e1  M=0.000 μB ∫|m|=6.344 μB
SCF iter  10: F=-119143.530059 eV  dr2=1.31e-4  M=0.000 μB ∫|m|=0.028 μB
SCF iter  18: F=-119143.530155 eV  dr2=1.58e-10  M=0.000 μB ∫|m|=0.000 μB
SCF converged after 18 iterations
Magnetization: 0.0000 μB (238.0000 up, 238.0000 down)
Absolute magnetization: 0.0000 μB (∫|ρ↑−ρ↓|, with the PAW one-centre terms)
E sigma→0 (E₀):  -119143.530155 eV

Our DFT code, spin-polarised r²SCAN, polymorph F3 (state F3-1), seeded moments: opposed 1 (some lines and columns)
Crystal: 58 atoms, lattice volume = 835.915 Å³
Starting moments: Σ|m| = 58 μB on 58 of 58 sites
SCF iter   1: F=-119116.981553 eV  dr2=5.02e1  M=0.000 μB ∫|m|=10.671 μB
SCF iter   2: F=-119137.138777 eV  dr2=1.59e1  M=0.000 μB ∫|m|=7.806 μB
SCF iter  10: F=-119143.529914 eV  dr2=3.04e-4  M=0.000 μB ∫|m|=0.046 μB
SCF iter  18: F=-119143.530155 eV  dr2=2.96e-10  M=0.000 μB ∫|m|=0.000 μB
SCF converged after 18 iterations
Magnetization: 0.0000 μB (238.0000 up, 238.0000 down)
Absolute magnetization: 0.0000 μB (∫|ρ↑−ρ↓|, with the PAW one-centre terms)
E sigma→0 (E₀):  -119143.530155 eV

Our DFT code, spin-polarised r²SCAN, polymorph F3 (state F3-1), seeded moments: opposed 2 (some lines and columns)
Crystal: 58 atoms, lattice volume = 835.915 Å³
Starting moments: Σ|m| = 58 μB on 58 of 58 sites
SCF iter   1: F=-119117.185468 eV  dr2=5.01e1  M=0.000 μB ∫|m|=9.961 μB
SCF iter   2: F=-119137.244282 eV  dr2=1.59e1  M=0.000 μB ∫|m|=7.286 μB
SCF iter  10: F=-119143.529951 eV  dr2=2.51e-4  M=0.000 μB ∫|m|=0.045 μB
SCF iter  18: F=-119143.530155 eV  dr2=2.76e-10  M=0.000 μB ∫|m|=0.000 μB
SCF converged after 18 iterations
Magnetization: 0.0000 μB (238.0000 up, 238.0000 down)
Absolute magnetization: 0.0000 μB (∫|ρ↑−ρ↓|, with the PAW one-centre terms)
E sigma→0 (E₀):  -119143.530155 eV

Our DFT code, spin-polarised r²SCAN, polymorph S13, seeded moments: parallel (some lines and columns)
Crystal: 58 atoms, lattice volume = 811.530 Å³
Starting moments: Σ|m| = 58 μB on 58 of 58 sites
SCF iter   1: F=-119120.212791 eV  dr2=4.85e1  M=0.000 μB ∫|m|=8.844 μB
SCF iter   2: F=-119137.760948 eV  dr2=1.62e1  M=0.000 μB ∫|m|=6.357 μB
SCF iter  10: F=-119143.394621 eV  dr2=1.44e-4  M=0.000 μB ∫|m|=0.033 μB
SCF iter  18: F=-119143.394731 eV  dr2=2.62e-10  M=0.000 μB ∫|m|=0.000 μB
SCF converged after 18 iterations
Magnetization: 0.0000 μB (238.0000 up, 238.0000 down)
Absolute magnetization: 0.0000 μB (∫|ρ↑−ρ↓|, with the PAW one-centre terms)
E sigma→0 (E₀):  -119143.394731 eV

Our DFT code, spin-polarised r²SCAN, polymorph S13, seeded moments: opposed 1 (some lines and columns)
Crystal: 58 atoms, lattice volume = 811.530 Å³
Starting moments: Σ|m| = 58 μB on 58 of 58 sites
SCF iter   1: F=-119116.270711 eV  dr2=5.09e1  M=0.000 μB ∫|m|=10.817 μB
SCF iter   2: F=-119136.887680 eV  dr2=1.61e1  M=0.000 μB ∫|m|=7.900 μB
SCF iter  10: F=-119143.394497 eV  dr2=3.03e-4  M=0.000 μB ∫|m|=0.043 μB
SCF iter  18: F=-119143.394731 eV  dr2=4.54e-10  M=0.000 μB ∫|m|=0.000 μB
SCF converged after 18 iterations
Magnetization: 0.0000 μB (238.0000 up, 238.0000 down)
Absolute magnetization: 0.0000 μB (∫|ρ↑−ρ↓|, with the PAW one-centre terms)
E sigma→0 (E₀):  -119143.394731 eV

Our DFT code, spin-polarised r²SCAN, polymorph S13, seeded moments: opposed 2 (some lines and columns)
Crystal: 58 atoms, lattice volume = 811.530 Å³
Starting moments: Σ|m| = 58 μB on 58 of 58 sites
SCF iter   1: F=-119116.961902 eV  dr2=5.05e1  M=0.000 μB ∫|m|=9.783 μB
SCF iter   2: F=-119137.083868 eV  dr2=1.61e1  M=0.000 μB ∫|m|=7.180 μB
SCF iter  10: F=-119143.394526 eV  dr2=2.39e-4  M=0.000 μB ∫|m|=0.055 μB
SCF iter  18: F=-119143.394731 eV  dr2=4.38e-10  M=0.000 μB ∫|m|=0.000 μB
SCF converged after 18 iterations
Magnetization: 0.0000 μB (238.0000 up, 238.0000 down)
Absolute magnetization: 0.0000 μB (∫|ρ↑−ρ↓|, with the PAW one-centre terms)
E sigma→0 (E₀):  -119143.394731 eV

Our DFT code, spin-polarised r²SCAN, polymorph S17, seeded moments: parallel (some lines and columns)
Crystal: 58 atoms, lattice volume = 811.596 Å³
Starting moments: Σ|m| = 58 μB on 58 of 58 sites
SCF iter   1: F=-119120.218605 eV  dr2=4.85e1  M=0.000 μB ∫|m|=8.823 μB
SCF iter   2: F=-119137.772359 eV  dr2=1.61e1  M=0.000 μB ∫|m|=6.343 μB
SCF iter  10: F=-119143.400483 eV  dr2=1.41e-4  M=0.000 μB ∫|m|=0.034 μB
SCF iter  18: F=-119143.400592 eV  dr2=2.14e-10  M=0.000 μB ∫|m|=0.000 μB
SCF converged after 18 iterations
Magnetization: 0.0000 μB (238.0000 up, 238.0000 down)
Absolute magnetization: 0.0000 μB (∫|ρ↑−ρ↓|, with the PAW one-centre terms)
E sigma→0 (E₀):  -119143.400592 eV

Our DFT code, spin-polarised r²SCAN, polymorph S17, seeded moments: opposed 1 (some lines and columns)
Crystal: 58 atoms, lattice volume = 811.596 Å³
Starting moments: Σ|m| = 58 μB on 58 of 58 sites
SCF iter   1: F=-119116.210271 eV  dr2=5.10e1  M=0.000 μB ∫|m|=10.803 μB
SCF iter   2: F=-119136.919247 eV  dr2=1.60e1  M=0.000 μB ∫|m|=7.863 μB
SCF iter  10: F=-119143.400366 eV  dr2=2.85e-4  M=0.000 μB ∫|m|=0.044 μB
SCF iter  18: F=-119143.400592 eV  dr2=4.28e-10  M=0.000 μB ∫|m|=0.000 μB
SCF converged after 18 iterations
Magnetization: 0.0000 μB (238.0000 up, 238.0000 down)
Absolute magnetization: 0.0000 μB (∫|ρ↑−ρ↓|, with the PAW one-centre terms)
E sigma→0 (E₀):  -119143.400592 eV

Our DFT code, spin-polarised r²SCAN, polymorph S17, seeded moments: opposed 2 (some lines and columns)
Crystal: 58 atoms, lattice volume = 811.596 Å³
Starting moments: Σ|m| = 58 μB on 58 of 58 sites
SCF iter   1: F=-119116.473378 eV  dr2=5.08e1  M=0.000 μB ∫|m|=10.223 μB
SCF iter   2: F=-119137.012578 eV  dr2=1.60e1  M=0.000 μB ∫|m|=7.476 μB
SCF iter  10: F=-119143.400370 eV  dr2=2.83e-4  M=0.000 μB ∫|m|=0.044 μB
SCF iter  18: F=-119143.400592 eV  dr2=4.88e-10  M=0.000 μB ∫|m|=0.000 μB
SCF converged after 18 iterations
Magnetization: 0.0000 μB (238.0000 up, 238.0000 down)
Absolute magnetization: 0.0000 μB (∫|ρ↑−ρ↓|, with the PAW one-centre terms)
E sigma→0 (E₀):  -119143.400592 eV

Our DFT code, spin-polarised r²SCAN, polymorph S18, seeded moments: parallel (some lines and columns)
Crystal: 58 atoms, lattice volume = 818.433 Å³
Starting moments: Σ|m| = 58 μB on 58 of 58 sites
SCF iter   1: F=-119120.430385 eV  dr2=4.83e1  M=0.000 μB ∫|m|=8.838 μB
SCF iter   2: F=-119137.819749 eV  dr2=1.61e1  M=0.000 μB ∫|m|=6.354 μB
SCF iter  10: F=-119143.432980 eV  dr2=1.46e-4  M=0.000 μB ∫|m|=0.038 μB
SCF iter  18: F=-119143.433098 eV  dr2=1.75e-10  M=0.000 μB ∫|m|=0.000 μB
SCF converged after 18 iterations
Magnetization: 0.0000 μB (238.0000 up, 238.0000 down)
Absolute magnetization: 0.0000 μB (∫|ρ↑−ρ↓|, with the PAW one-centre terms)
E sigma→0 (E₀):  -119143.433098 eV

Our DFT code, spin-polarised r²SCAN, polymorph S18, seeded moments: opposed 1 (some lines and columns)
Crystal: 58 atoms, lattice volume = 818.433 Å³
Starting moments: Σ|m| = 58 μB on 58 of 58 sites
SCF iter   1: F=-119116.741203 eV  dr2=5.05e1  M=0.000 μB ∫|m|=10.249 μB
SCF iter   2: F=-119137.009611 eV  dr2=1.60e1  M=0.000 μB ∫|m|=7.535 μB
SCF iter  10: F=-119143.432866 eV  dr2=2.85e-4  M=0.000 μB ∫|m|=0.048 μB
SCF iter  18: F=-119143.433098 eV  dr2=3.07e-10  M=0.000 μB ∫|m|=0.000 μB
SCF converged after 18 iterations
Magnetization: 0.0000 μB (238.0000 up, 238.0000 down)
Absolute magnetization: 0.0000 μB (∫|ρ↑−ρ↓|, with the PAW one-centre terms)
E sigma→0 (E₀):  -119143.433098 eV

Our DFT code, spin-polarised r²SCAN, polymorph S18, seeded moments: opposed 2 (some lines and columns)
Crystal: 58 atoms, lattice volume = 818.433 Å³
Starting moments: Σ|m| = 58 μB on 58 of 58 sites
SCF iter   1: F=-119116.780796 eV  dr2=5.06e1  M=0.000 μB ∫|m|=10.269 μB
SCF iter   2: F=-119137.072009 eV  dr2=1.60e1  M=0.000 μB ∫|m|=7.489 μB
SCF iter  10: F=-119143.432873 eV  dr2=2.75e-4  M=0.000 μB ∫|m|=0.047 μB
SCF iter  18: F=-119143.433098 eV  dr2=3.63e-10  M=0.000 μB ∫|m|=0.000 μB
SCF converged after 18 iterations
Magnetization: 0.0000 μB (238.0000 up, 238.0000 down)
Absolute magnetization: 0.0000 μB (∫|ρ↑−ρ↓|, with the PAW one-centre terms)
E sigma→0 (E₀):  -119143.433098 eV

Our DFT code, spin-polarised r²SCAN, polymorph S34, seeded moments: parallel (some lines and columns)
Crystal: 58 atoms, lattice volume = 826.644 Å³
Starting moments: Σ|m| = 58 μB on 58 of 58 sites
SCF iter   1: F=-119120.252559 eV  dr2=4.85e1  M=0.000 μB ∫|m|=8.838 μB
SCF iter   2: F=-119137.800712 eV  dr2=1.61e1  M=0.000 μB ∫|m|=6.355 μB
SCF iter  10: F=-119143.395771 eV  dr2=1.43e-4  M=0.000 μB ∫|m|=0.033 μB
SCF iter  18: F=-119143.395880 eV  dr2=2.34e-10  M=0.000 μB ∫|m|=0.000 μB
SCF converged after 18 iterations
Magnetization: 0.0000 μB (238.0000 up, 238.0000 down)
Absolute magnetization: 0.0000 μB (∫|ρ↑−ρ↓|, with the PAW one-centre terms)
E sigma→0 (E₀):  -119143.395880 eV

Our DFT code, spin-polarised r²SCAN, polymorph S34, seeded moments: opposed 1 (some lines and columns)
Crystal: 58 atoms, lattice volume = 826.644 Å³
Starting moments: Σ|m| = 58 μB on 58 of 58 sites
SCF iter   1: F=-119116.158761 eV  dr2=5.10e1  M=0.000 μB ∫|m|=10.559 μB
SCF iter   2: F=-119136.949811 eV  dr2=1.60e1  M=0.000 μB ∫|m|=7.721 μB
SCF iter  10: F=-119143.395639 eV  dr2=2.89e-4  M=0.000 μB ∫|m|=0.050 μB
SCF iter  18: F=-119143.395880 eV  dr2=4.38e-10  M=0.000 μB ∫|m|=0.000 μB
SCF converged after 18 iterations
Magnetization: 0.0000 μB (238.0000 up, 238.0000 down)
Absolute magnetization: 0.0000 μB (∫|ρ↑−ρ↓|, with the PAW one-centre terms)
E sigma→0 (E₀):  -119143.395880 eV

Our DFT code, spin-polarised r²SCAN, polymorph S34, seeded moments: opposed 2 (some lines and columns)
Crystal: 58 atoms, lattice volume = 826.644 Å³
Starting moments: Σ|m| = 58 μB on 58 of 58 sites
SCF iter   1: F=-119116.823909 eV  dr2=5.06e1  M=0.000 μB ∫|m|=10.018 μB
SCF iter   2: F=-119137.082147 eV  dr2=1.60e1  M=0.000 μB ∫|m|=7.331 μB
SCF iter  10: F=-119143.395651 eV  dr2=2.50e-4  M=0.000 μB ∫|m|=0.055 μB
SCF iter  18: F=-119143.395880 eV  dr2=4.34e-10  M=0.000 μB ∫|m|=0.000 μB
SCF converged after 18 iterations
Magnetization: 0.0000 μB (238.0000 up, 238.0000 down)
Absolute magnetization: 0.0000 μB (∫|ρ↑−ρ↓|, with the PAW one-centre terms)
E sigma→0 (E₀):  -119143.395880 eV

Our DFT code, spin-polarised r²SCAN, polymorph S57, seeded moments: parallel (some lines and columns)
Crystal: 58 atoms, lattice volume = 814.103 Å³
Starting moments: Σ|m| = 58 μB on 58 of 58 sites
SCF iter   1: F=-119119.793807 eV  dr2=4.91e1  M=0.000 μB ∫|m|=8.855 μB
SCF iter   2: F=-119137.513454 eV  dr2=1.64e1  M=0.000 μB ∫|m|=6.366 μB
SCF iter  10: F=-119143.240525 eV  dr2=1.46e-4  M=0.000 μB ∫|m|=0.035 μB
SCF iter  18: F=-119143.240640 eV  dr2=2.12e-10  M=0.000 μB ∫|m|=0.000 μB
SCF converged after 18 iterations
Magnetization: 0.0000 μB (238.0000 up, 238.0000 down)
Absolute magnetization: 0.0000 μB (∫|ρ↑−ρ↓|, with the PAW one-centre terms)
E sigma→0 (E₀):  -119143.240640 eV

Our DFT code, spin-polarised r²SCAN, polymorph S57, seeded moments: opposed 1 (some lines and columns)
Crystal: 58 atoms, lattice volume = 814.103 Å³
Starting moments: Σ|m| = 58 μB on 58 of 58 sites
SCF iter   1: F=-119115.761817 eV  dr2=5.16e1  M=0.000 μB ∫|m|=10.373 μB
SCF iter   2: F=-119136.706879 eV  dr2=1.63e1  M=0.000 μB ∫|m|=7.579 μB
SCF iter  10: F=-119143.240409 eV  dr2=2.56e-4  M=0.000 μB ∫|m|=0.054 μB
SCF iter  18: F=-119143.240640 eV  dr2=3.18e-10  M=0.000 μB ∫|m|=0.000 μB
SCF converged after 18 iterations
Magnetization: 0.0000 μB (238.0000 up, 238.0000 down)
Absolute magnetization: 0.0000 μB (∫|ρ↑−ρ↓|, with the PAW one-centre terms)
E sigma→0 (E₀):  -119143.240640 eV

Our DFT code, spin-polarised r²SCAN, polymorph S57, seeded moments: opposed 2 (some lines and columns)
Crystal: 58 atoms, lattice volume = 814.103 Å³
Starting moments: Σ|m| = 58 μB on 58 of 58 sites
SCF iter   1: F=-119116.310557 eV  dr2=5.12e1  M=0.000 μB ∫|m|=9.897 μB
SCF iter   2: F=-119136.809619 eV  dr2=1.63e1  M=0.000 μB ∫|m|=7.262 μB
SCF iter  10: F=-119143.240413 eV  dr2=2.75e-4  M=0.000 μB ∫|m|=0.048 μB
SCF iter  18: F=-119143.240640 eV  dr2=3.61e-10  M=0.000 μB ∫|m|=0.000 μB
SCF converged after 18 iterations
Magnetization: 0.0000 μB (238.0000 up, 238.0000 down)
Absolute magnetization: 0.0000 μB (∫|ρ↑−ρ↓|, with the PAW one-centre terms)
E sigma→0 (E₀):  -119143.240640 eV

Our DFT code, spin-polarised r²SCAN, polymorph S6, seeded moments: parallel (some lines and columns)
Crystal: 58 atoms, lattice volume = 815.632 Å³
Starting moments: Σ|m| = 58 μB on 58 of 58 sites
SCF iter   1: F=-119120.183871 eV  dr2=4.87e1  M=0.000 μB ∫|m|=8.848 μB
SCF iter   2: F=-119137.787835 eV  dr2=1.62e1  M=0.000 μB ∫|m|=6.361 μB
SCF iter  10: F=-119143.451596 eV  dr2=1.45e-4  M=0.000 μB ∫|m|=0.033 μB
SCF iter  18: F=-119143.451707 eV  dr2=2.40e-10  M=0.000 μB ∫|m|=0.000 μB
SCF converged after 18 iterations
Magnetization: 0.0000 μB (238.0000 up, 238.0000 down)
Absolute magnetization: 0.0000 μB (∫|ρ↑−ρ↓|, with the PAW one-centre terms)
E sigma→0 (E₀):  -119143.451707 eV

Our DFT code, spin-polarised r²SCAN, polymorph S6, seeded moments: opposed 1 (some lines and columns)
Crystal: 58 atoms, lattice volume = 815.632 Å³
Starting moments: Σ|m| = 58 μB on 58 of 58 sites
SCF iter   1: F=-119116.130339 eV  dr2=5.11e1  M=0.000 μB ∫|m|=10.817 μB
SCF iter   2: F=-119136.919513 eV  dr2=1.61e1  M=0.000 μB ∫|m|=7.894 μB
SCF iter  10: F=-119143.451473 eV  dr2=2.90e-4  M=0.000 μB ∫|m|=0.047 μB
SCF iter  18: F=-119143.451707 eV  dr2=4.14e-10  M=0.000 μB ∫|m|=0.000 μB
SCF converged after 18 iterations
Magnetization: 0.0000 μB (238.0000 up, 238.0000 down)
Absolute magnetization: 0.0000 μB (∫|ρ↑−ρ↓|, with the PAW one-centre terms)
E sigma→0 (E₀):  -119143.451707 eV

Our DFT code, spin-polarised r²SCAN, polymorph S6, seeded moments: opposed 2 (some lines and columns)
Crystal: 58 atoms, lattice volume = 815.632 Å³
Starting moments: Σ|m| = 58 μB on 58 of 58 sites
SCF iter   1: F=-119116.421145 eV  dr2=5.10e1  M=0.000 μB ∫|m|=10.153 μB
SCF iter   2: F=-119137.036481 eV  dr2=1.61e1  M=0.000 μB ∫|m|=7.410 μB
SCF iter  10: F=-119143.451476 eV  dr2=2.54e-4  M=0.000 μB ∫|m|=0.054 μB
SCF iter  18: F=-119143.451707 eV  dr2=3.96e-10  M=0.000 μB ∫|m|=0.000 μB
SCF converged after 18 iterations
Magnetization: 0.0000 μB (238.0000 up, 238.0000 down)
Absolute magnetization: 0.0000 μB (∫|ρ↑−ρ↓|, with the PAW one-centre terms)
E sigma→0 (E₀):  -119143.451707 eV

Our DFT code, spin-polarised r²SCAN, polymorph S66, seeded moments: parallel (some lines and columns)
Crystal: 58 atoms, lattice volume = 806.536 Å³
Starting moments: Σ|m| = 58 μB on 58 of 58 sites
SCF iter   1: F=-119119.550962 eV  dr2=4.93e1  M=0.000 μB ∫|m|=8.872 μB
SCF iter   2: F=-119137.474649 eV  dr2=1.64e1  M=0.000 μB ∫|m|=6.376 μB
SCF iter  10: F=-119143.214453 eV  dr2=1.41e-4  M=0.000 μB ∫|m|=0.034 μB
SCF iter  18: F=-119143.214564 eV  dr2=2.20e-10  M=0.000 μB ∫|m|=0.000 μB
SCF converged after 18 iterations
Magnetization: 0.0000 μB (238.0000 up, 238.0000 down)
Absolute magnetization: 0.0000 μB (∫|ρ↑−ρ↓|, with the PAW one-centre terms)
E sigma→0 (E₀):  -119143.214564 eV

Our DFT code, spin-polarised r²SCAN, polymorph S66, seeded moments: opposed 1 (some lines and columns)
Crystal: 58 atoms, lattice volume = 806.536 Å³
Starting moments: Σ|m| = 58 μB on 58 of 58 sites
SCF iter   1: F=-119115.729467 eV  dr2=5.16e1  M=0.000 μB ∫|m|=10.296 μB
SCF iter   2: F=-119136.686870 eV  dr2=1.62e1  M=0.000 μB ∫|m|=7.549 μB
SCF iter  10: F=-119143.214335 eV  dr2=2.81e-4  M=0.000 μB ∫|m|=0.048 μB
SCF iter  18: F=-119143.214564 eV  dr2=3.80e-10  M=0.000 μB ∫|m|=0.000 μB
SCF converged after 18 iterations
Magnetization: 0.0000 μB (238.0000 up, 238.0000 down)
Absolute magnetization: 0.0000 μB (∫|ρ↑−ρ↓|, with the PAW one-centre terms)
E sigma→0 (E₀):  -119143.214564 eV

Our DFT code, spin-polarised r²SCAN, polymorph S66, seeded moments: opposed 2 (some lines and columns)
Crystal: 58 atoms, lattice volume = 806.536 Å³
Starting moments: Σ|m| = 58 μB on 58 of 58 sites
SCF iter   1: F=-119115.926954 eV  dr2=5.15e1  M=0.000 μB ∫|m|=10.050 μB
SCF iter   2: F=-119136.784058 eV  dr2=1.62e1  M=0.000 μB ∫|m|=7.321 μB
SCF iter  10: F=-119143.214332 eV  dr2=2.31e-4  M=0.000 μB ∫|m|=0.060 μB
SCF iter  18: F=-119143.214564 eV  dr2=3.61e-10  M=0.000 μB ∫|m|=0.000 μB
SCF converged after 18 iterations
Magnetization: 0.0000 μB (238.0000 up, 238.0000 down)
Absolute magnetization: 0.0000 μB (∫|ρ↑−ρ↓|, with the PAW one-centre terms)
E sigma→0 (E₀):  -119143.214564 eV
